# A shear to the peak of the stress for F3-1: Lu9Nb2Tl

Its self-consistent runs, the preliminary ones and those for corrections included. Energies and band edges depend on the cutoff and k-points, and different programs and functionals share no zero
| Program | Functional | Cutoff (eV) | Cell | Å³/atom | k-points | Energy (eV) | Pressure (GPa) | Largest force (eV/Å) |
| --- | --- | --- | --- | --- | --- | --- | --- | --- |
| Our DFT code | r2scan+rvv10 | 500 | Lu36Nb8Tl4 | 25.777 | 20 | −612991.71268 | −0.001 | 0.0022 |
| Our DFT code | r2scan+rvv10 | 500 | Lu36Nb8Tl4 | 25.777 | 35 | −612991.72547 | 0.004 | 0.0373 |
| Our DFT code | r2scan+rvv10 | 500 | Lu36Nb8Tl4 | 25.777 | 41 | −612991.69761 | 0.025 | 0.0014 |
| Our DFT code | r2scan+rvv10 | 500 | Lu36Nb8Tl4 | 26.034 | 41 | −612991.66277 | −0.484 | 0.0019 |
| Our DFT code | r2scan+rvv10 | 500 | Lu36Nb8Tl4 | 26.034 | 41 | −612991.66597 | −0.522 | 0.0004 |
| Our DFT code | r2scan+rvv10 | 500 | Lu36Nb8Tl4 | 26.034 | 41 | −612991.66261 | −0.484 | 0.0018 |
| Our DFT code | r2scan+rvv10 | 500 | Lu36Nb8Tl4 | 25.789 | 41 | −612991.69764 | −0.001 | 0.0008 |
| Our DFT code | r2scan+rvv10 | 500 | Lu36Nb8Tl4 | 25.828 | 41 | −612991.48713 | −0.090 | 0.0009 |
| Our DFT code | r2scan+rvv10 | 500 | Lu36Nb8Tl4 | 25.776 | 41 | −612991.49037 | −0.002 | 0.0006 |
| Our DFT code | r2scan+rvv10 | 500 | Lu36Nb8Tl4 | 25.757 | 41 | −612990.91906 | −0.006 | 0.0005 |
| Our DFT code | r2scan+rvv10 | 500 | Lu36Nb8Tl4 | 25.738 | 41 | −612990.92159 | 0.022 | 0.0009 |
| Our DFT code | r2scan+rvv10 | 500 | Lu36Nb8Tl4 | 25.749 | 41 | −612990.92221 | −0.001 | 0.0004 |
| Our DFT code | r2scan+rvv10 | 500 | Lu36Nb8Tl4 | 25.717 | 41 | −612990.03028 | 0.125 | 0.0009 |
| Our DFT code | r2scan+rvv10 | 500 | Lu36Nb8Tl4 | 25.773 | 41 | −612990.03120 | 0.008 | 0.0014 |
| Our DFT code | r2scan+rvv10 | 500 | Lu36Nb8Tl4 | 25.790 | 41 | −612988.89645 | 0.176 | 0.0007 |
| Our DFT code | r2scan+rvv10 | 500 | Lu36Nb8Tl4 | 25.866 | 41 | −612988.90573 | 0.044 | 0.0013 |
| Our DFT code | r2scan+rvv10 | 500 | Lu36Nb8Tl4 | 25.892 | 41 | −612988.90346 | 0.007 | 0.0009 |
| Our DFT code | r2scan+rvv10 | 500 | Lu36Nb8Tl4 | 25.762 | 41 | −612990.51416 | −0.016 | 0.0004 |
| Our DFT code | r2scan+rvv10 | 500 | Lu36Nb8Tl4 | 25.755 | 41 | −612990.51472 | −0.002 | 0.0007 |
| Our DFT code | r2scan+rvv10 | 500 | Lu36Nb8Tl4 | 25.835 | 41 | −612989.47413 | −0.041 | 0.0004 |
| Our DFT code | r2scan+rvv10 | 500 | Lu36Nb8Tl4 | 25.821 | 41 | −612989.48379 | −0.017 | 0.0020 |
| Our DFT code | r2scan+rvv10 | 500 | Lu36Nb8Tl4 | 25.797 | 41 | −612989.76498 | −0.008 | 0.0014 |
| Our DFT code | r2scan+rvv10 | 500 | Lu36Nb8Tl4 | 25.794 | 41 | −612989.76572 | −0.003 | 0.0006 |
| Our DFT code | r2scan+rvv10 | 500 | Lu36Nb8Tl4 | 25.858 | 41 | −612989.18559 | −0.023 | 0.0002 |
| Our DFT code | r2scan+rvv10 | 500 | Lu36Nb8Tl4 | 25.845 | 41 | −612989.18883 | −0.001 | 0.0019 |
